# Ideal strength: CoRe6Au, polymorph F1 (part 1 of 2)

CoRe6Au is treated as an alloy, with no charges.

## Ideal strength of CoRe6Au, polymorph F1

The ideal strength is the highest stress that a perfect crystal bears before it gives way. A real one fails at its flaws far sooner, but the ideal strength sets the limit, and shows which bonds go first and whether shear or tension is the easier way to fail.

This polymorph has several orderings, and the values are for one of them: ordering 2, F1-1, 16 atoms in Pmmn, standing for 29% of the weight at 300 K. Ordering 1 (F1-5, 64 atoms), the main one with a share of 0.52, has no result. In the unstrained cell the calculation ran out of memory.

The settings and the unstrained structure are those of the elastic constants: VASP with plane waves up to 600 eV and r²SCAN+rVV10, in a cell of 16 atoms with a 10×8×5 k-mesh. In this calculation the cell at rest has no gap, so every cell's levels are filled by linear tetrahedra, whether or not its distortion opens one. There is no spin–orbit coupling. The atoms were given moments at the start, and these vanished in the unstrained cell. A load is applied in steps, each to the last one's relaxed cell. One strain is imposed, and the other five and the atoms relax until those stresses match the unstrained cell's, to forces under 10 meV/Å, or 20 after eight points. A relaxation starts from a guess in the open learned potential PET-OMat, where that stays near the start. That guess could break a bond too soon, so where the stress falls by over 3% straight after its highest, the step is done again without it. A load ends once its stress has fallen by about 2% from its highest, or after twelve steps, or at a step that doesn't settle. So only the first peak is found, which may be a slip or a change of structure rather than a fracture. The first pull is across the most widely spaced planes. The shear slides the most widely spaced planes along their shortest repeat, in one sense only. The cell keeps whatever symmetry the load leaves it, so a weaker way of failing that breaks that symmetry, or needs a larger cell, would be missed. The numbers of k-points and of points in the Fourier grids stay as they were, so along a stretch the k-mesh gets finer and the grids coarser.

For each point the listings have VASP's last cycle, its energy in eV and its stress, and then the largest force. The stress is in kbar, in the order xx, yy, zz, xy, yz, zx, and is positive in compression. In the tables it is multiplied by −0.1 and resolved on the load. It is the true stress, and the strain is the engineering one. Normal stresses first have the finite basis's offset taken off, which is 1.194 GPa, with tension positive, times the unstrained volume over the cell's own. The unstrained cell keeps a stress of -0.036 -0.023 -0.047 0.000 0.000 0.000 GPa, with tension positive and in the order xx, yy, zz, yz, xz, xy. Indices are the conventional cell's, and Cartesian directions refer to the frame that has x along a, y along b and z along c. The unstrained cell's last point was:

```
DAV:  14    -0.771941204314E+03    0.58295E-07   -0.39154E-08 34210   0.436E-03
   1 F= -.77194120E+03 E0= -.77194120E+03  d E =0.000000E+00  mag=     0.0003
  in kB     -11.58000   -11.71091   -11.47260     0.00000     0.00000     0.00000
```

### The pull along [0 0 1]

In Cartesian axes the pull is along (0.00, 0.00, 1.00). Each step adds a strain of 3% to the last cell. At step 8 the stress fell when the relaxation started from the guess, so that run is set aside, and from that step on the listings are of runs without one.

Step 1:

```
point 1
DAV:  37    -0.771686696407E+03   -0.75233E-06   -0.72636E-06 48910   0.164E-02
   1 F= -.77168670E+03 E0= -.77168670E+03  d E =0.000000E+00  mag=    -0.0050
  in kB      -9.96128    -7.93627  -127.89830     0.00000     0.00000     0.00000
  largest force 143.5 meV/Å
point 2
DAV:  13    -0.771690175322E+03    0.49996E-06   -0.68421E-06 52100   0.303E-02
   1 F= -.77169018E+03 E0= -.77169018E+03  d E =0.000000E+00  mag=    -0.0018
  in kB     -13.06842   -12.77654  -126.57158     0.00000     0.00000     0.00000
  largest force 15.1 meV/Å
point 3
DAV:  12    -0.771690196248E+03    0.18722E-06   -0.91516E-07 40070   0.110E-02
   1 F= -.77169020E+03 E0= -.77169020E+03  d E =0.000000E+00  mag=    -0.0008
  in kB     -11.35624   -11.60328  -125.52287     0.00000     0.00000     0.00000
  largest force 6.7 meV/Å
```

The last point's cell, positions and forces are:

```
  volume of cell :      230.43
      direct lattice vectors                 reciprocal lattice vectors
     4.340581222  0.000000000  0.000000000     0.230383893  0.000000000  0.000000000
     0.000000000  5.423070137  0.000000000     0.000000000  0.184397394  0.000000000
     0.000000000  0.000000000  9.789131000     0.000000000  0.000000000  0.102154114

 POSITION                                       TOTAL-FORCE (eV/Angst)
 -----------------------------------------------------------------------------------
      0.00000      0.00000      0.78169        -0.000000      0.000000      0.000779
      2.17029      2.71154      9.00744         0.000000     -0.000000     -0.000779
      0.00000      0.00000      5.88956         0.000000     -0.000000     -0.002029
      2.17029      4.08511      6.67725        -0.000000     -0.000428      0.002222
      2.17029      1.33796      6.67725        -0.000000      0.000428      0.002222
      0.00000      1.37357      3.11188         0.000000     -0.000428     -0.002222
      0.00000      4.04950      3.11188         0.000000      0.000428     -0.002222
      2.17029      2.71154      3.89957         0.000000     -0.000000      0.002029
      0.00000      2.71154      0.81069         0.000000      0.000000     -0.006714
      2.17029      1.37864      1.56819         0.000000     -0.000209     -0.001828
      2.17029      4.04443      1.56819        -0.000000      0.000209     -0.001828
      0.00000      4.09017      8.22094        -0.000000     -0.000209      0.001828
      0.00000      1.33290      8.22094         0.000000      0.000209      0.001828
      2.17029      0.00000      8.97844         0.000000     -0.000000      0.006714
      0.00000      2.71154      5.64042        -0.000000     -0.000000      0.000924
      2.17029      0.00000      4.14871         0.000000      0.000000     -0.000924
 -----------------------------------------------------------------------------------
    total drift:                                0.000000      0.000000      0.000000
```

Step 2:

```
point 1
DAV:  47    -0.771018639201E+03    0.20945E-06   -0.10299E-06 42340   0.119E-02
   1 F= -.77101864E+03 E0= -.77101864E+03  d E =0.000000E+00  mag=    -0.0193
  in kB      -8.65501   -11.01939  -204.20770     0.00000     0.00000     0.00000
  largest force 148.5 meV/Å
point 2
DAV:  14    -0.771023381750E+03   -0.37265E-06   -0.34514E-06 46040   0.163E-02
   1 F= -.77102338E+03 E0= -.77102338E+03  d E =0.000000E+00  mag=    -0.0124
  in kB     -11.58542   -10.30551  -201.17091     0.00000     0.00000     0.00000
  largest force 12.5 meV/Å
point 3
DAV:   7    -0.771023383780E+03   -0.10333E-06   -0.67464E-06 53720   0.175E-02
   1 F= -.77102338E+03 E0= -.77102338E+03  d E =0.000000E+00  mag=    -0.0099
  in kB     -11.65248   -11.38930  -200.98574     0.00000     0.00000     0.00000
  largest force 2.4 meV/Å
```

The last point's cell, positions and forces are:

```
  volume of cell :      233.99
      direct lattice vectors                 reciprocal lattice vectors
     4.309456878  0.000000000  0.000000000     0.232047803  0.000000000  0.000000000
     0.000000000  5.385019442  0.000000000     0.000000000  0.185700351  0.000000000
     0.000000000  0.000000000 10.082804900     0.000000000  0.000000000  0.099178751

 POSITION                                       TOTAL-FORCE (eV/Angst)
 -----------------------------------------------------------------------------------
      0.00000      0.00000      0.77740         0.000000      0.000000      0.001305
      2.15473      2.69251      9.30541        -0.000000     -0.000000     -0.001305
      0.00000      0.00000      6.13727         0.000000     -0.000000     -0.001134
      2.15473      4.03993      6.92397         0.000000      0.000563     -0.000958
      2.15473      1.34509      6.92397         0.000000     -0.000563     -0.000958
      0.00000      1.34742      3.15883        -0.000000      0.000563      0.000958
      0.00000      4.03760      3.15883        -0.000000     -0.000563      0.000958
      2.15473      2.69251      3.94554        -0.000000      0.000000      0.001134
      0.00000      2.69251      0.83700        -0.000000      0.000000     -0.002371
      2.15473      1.36390      1.60117        -0.000000     -0.000638      0.001097
      2.15473      4.02112      1.60117         0.000000      0.000638      0.001097
      0.00000      4.05641      8.48164        -0.000000     -0.000638     -0.001097
      0.00000      1.32861      8.48164         0.000000      0.000638     -0.001097
      2.15473      0.00000      9.24581         0.000000     -0.000000      0.002371
      0.00000      2.69251      5.74357        -0.000000     -0.000000     -0.000600
      2.15473      0.00000      4.33923        -0.000000      0.000000      0.000600
 -----------------------------------------------------------------------------------
    total drift:                                0.000000      0.000000      0.000000
```

Step 3:

```
point 1
DAV:  45    -0.770123222138E+03   -0.66527E-06   -0.78184E-06 48970   0.173E-02
   1 F= -.77012322E+03 E0= -.77012322E+03  d E =0.000000E+00  mag=    -0.0467
  in kB      -7.59663   -12.74075  -229.18219     0.00000     0.00000     0.00000
  largest force 96.2 meV/Å
point 2
DAV:  17    -0.770126445761E+03   -0.27990E-06   -0.14320E-06 42960   0.138E-02
   1 F= -.77012645E+03 E0= -.77012645E+03  d E =0.000000E+00  mag=    -0.0255
  in kB     -11.21247   -10.60855  -225.02224     0.00000     0.00000     0.00000
  largest force 21.6 meV/Å
point 3
DAV:  11    -0.770126487423E+03   -0.68139E-06   -0.38335E-06 45650   0.191E-02
   1 F= -.77012649E+03 E0= -.77012649E+03  d E =0.000000E+00  mag=    -0.0173
  in kB     -10.97832   -11.24131  -224.42562     0.00000     0.00000     0.00000
  largest force 12.9 meV/Å
point 4
DAV:   8    -0.770126502067E+03   -0.19935E-06   -0.16592E-06 38880   0.287E-02
   1 F= -.77012650E+03 E0= -.77012650E+03  d E =0.000000E+00  mag=    -0.0135
  in kB     -11.05523   -11.26049  -225.18258     0.00000     0.00000     0.00000
  largest force 3.1 meV/Å
```

The last point's cell, positions and forces are:

```
  volume of cell :      237.20
      direct lattice vectors                 reciprocal lattice vectors
     4.276346620  0.000000000  0.000000000     0.233844468  0.000000000  0.000000000
     0.000000000  5.340913769  0.000000000     0.000000000  0.187233879  0.000000000
     0.000000000  0.000000000 10.385289000     0.000000000  0.000000000  0.096290050

 POSITION                                       TOTAL-FORCE (eV/Angst)
 -----------------------------------------------------------------------------------
      0.00000      0.00000      0.76503        -0.000000      0.000000     -0.001396
      2.13817      2.67046      9.62026         0.000000     -0.000000      0.001396
      0.00000      0.00000      6.41099        -0.000000     -0.000000      0.000189
      2.13817      3.98247      7.19225         0.000000     -0.000641     -0.001618
      2.13817      1.35845      7.19225        -0.000000      0.000641     -0.001618
      0.00000      1.31201      3.19304         0.000000     -0.000641      0.001618
      0.00000      4.02890      3.19304        -0.000000      0.000641      0.001618
      2.13817      2.67046      3.97430         0.000000      0.000000     -0.000189
      0.00000      2.67046      0.85590         0.000000     -0.000000      0.001009
      2.13817      1.34637      1.61472         0.000000     -0.001962     -0.000540
      2.13817      3.99454      1.61472         0.000000      0.001962     -0.000540
      0.00000      4.01683      8.77057        -0.000000     -0.001962      0.000540
      0.00000      1.32409      8.77057        -0.000000      0.001962      0.000540
      2.13817      0.00000      9.52939        -0.000000      0.000000     -0.001009
      0.00000      2.67046      5.81164        -0.000000     -0.000000     -0.003064
      2.13817      0.00000      4.57365         0.000000      0.000000      0.003064
 -----------------------------------------------------------------------------------
    total drift:                                0.000000      0.000000      0.000000
```

Step 4:

```
point 1
DAV:  45    -0.769180589860E+03   -0.30137E-06   -0.34470E-06 45350   0.264E-02
   1 F= -.76918059E+03 E0= -.76918059E+03  d E =0.000000E+00  mag=    -0.0105
  in kB      -4.57939   -12.11539  -226.55101     0.00000     0.00000     0.00000
  largest force 147.5 meV/Å
point 2
DAV:  13    -0.769185054133E+03   -0.12261E-06   -0.33571E-06 44110   0.210E-02
   1 F= -.76918505E+03 E0= -.76918505E+03  d E =0.000000E+00  mag=    -0.0071
  in kB     -10.42953   -11.40033  -226.27458     0.00000     0.00000     0.00000
  largest force 29.3 meV/Å
point 3
DAV:  10    -0.769185270105E+03   -0.25154E-06   -0.23499E-06 44170   0.181E-02
   1 F= -.76918527E+03 E0= -.76918527E+03  d E =0.000000E+00  mag=    -0.0049
  in kB     -11.45357   -10.95535  -225.62577     0.00000     0.00000     0.00000
  largest force 9.8 meV/Å
```

The last point's cell, positions and forces are:

```
  volume of cell :      240.44
      direct lattice vectors                 reciprocal lattice vectors
     4.245217728  0.000000000  0.000000000     0.235559178  0.000000000  0.000000000
     0.000000000  5.294745687  0.000000000     0.000000000  0.188866484  0.000000000
     0.000000000  0.000000000 10.696847700     0.000000000  0.000000000  0.093485485

 POSITION                                       TOTAL-FORCE (eV/Angst)
 -----------------------------------------------------------------------------------
      0.00000      0.00000      0.74981        -0.000000      0.000000      0.002564
      2.12261      2.64737      9.94704        -0.000000      0.000000     -0.002564
      0.00000      0.00000      6.70032        -0.000000      0.000000      0.003330
      2.12261      3.92764      7.47509         0.000000      0.002318      0.004676
      2.12261      1.36710      7.47509         0.000000     -0.002318      0.004676
      0.00000      1.28027      3.22176        -0.000000      0.002318     -0.004676
      0.00000      4.01447      3.22176        -0.000000     -0.002318     -0.004676
      2.12261      2.64737      3.99653         0.000000      0.000000     -0.003330
      0.00000      2.64737      0.86488         0.000000      0.000000      0.005273
      2.12261      1.32499      1.61726        -0.000000      0.005577      0.008040
      2.12261      3.96975      1.61726         0.000000     -0.005577      0.008040
      0.00000      3.97237      9.07959         0.000000      0.005577     -0.008040
      0.00000      1.32238      9.07959         0.000000     -0.005577     -0.008040
      2.12261      0.00000      9.83197        -0.000000      0.000000     -0.005273
      0.00000      2.64737      5.86376         0.000000      0.000000      0.004516
      2.12261      0.00000      4.83308        -0.000000      0.000000     -0.004516
 -----------------------------------------------------------------------------------
    total drift:                                0.000000      0.000000     -0.000000
```

Step 5:

```
point 1
DAV:  40    -0.768205220990E+03    0.22056E-06   -0.20021E-06 43400   0.146E-02
   1 F= -.76820522E+03 E0= -.76820522E+03  d E =0.000000E+00  mag=    -0.1623
  in kB      -5.23905    -6.14644  -228.68929     0.00000     0.00000     0.00000
  largest force 170.8 meV/Å
point 2
DAV:  27    -0.768209092804E+03   -0.54862E-06   -0.32356E-06 50840   0.117E-02
   1 F= -.76820909E+03 E0= -.76820909E+03  d E =0.000000E+00  mag=    -0.0872
  in kB     -10.81096   -11.78082  -236.63096     0.00000     0.00000     0.00000
  largest force 16.2 meV/Å
point 3
DAV:  16    -0.768209277476E+03   -0.51272E-06   -0.48096E-06 57430   0.193E-02
   1 F= -.76820928E+03 E0= -.76820928E+03  d E =0.000000E+00  mag=    -0.0667
  in kB     -10.76539   -10.76759  -235.15252     0.00000     0.00000     0.00000
  largest force 3.4 meV/Å
```

The last point's cell, positions and forces are:

```
  volume of cell :      244.28
      direct lattice vectors                 reciprocal lattice vectors
     4.216369868  0.000000000  0.000000000     0.237170844  0.000000000  0.000000000
     0.000000000  5.258379707  0.000000000     0.000000000  0.190172649  0.000000000
     0.000000000  0.000000000 11.017753100     0.000000000  0.000000000  0.090762607

 POSITION                                       TOTAL-FORCE (eV/Angst)
 -----------------------------------------------------------------------------------
      0.00000      0.00000      0.74169        -0.000000     -0.000000     -0.001326
      2.10818      2.62919     10.27607        -0.000000     -0.000000      0.001326
      0.00000      0.00000      6.99021         0.000000      0.000000     -0.002079
      2.10818      3.88910      7.76558         0.000000     -0.003408     -0.000508
      2.10818      1.36928      7.76558         0.000000      0.003408     -0.000508
      0.00000      1.25991      3.25217        -0.000000     -0.003408      0.000508
      0.00000      3.99847      3.25217        -0.000000      0.003408      0.000508
      2.10818      2.62919      4.02754         0.000000     -0.000000      0.002079
      0.00000      2.62919      0.86776         0.000000     -0.000000     -0.001364
      2.10818      1.30710      1.62948        -0.000000     -0.000810     -0.000469
      2.10818      3.95128      1.62948        -0.000000      0.000810     -0.000469
      0.00000      3.93629      9.38827        -0.000000     -0.000810      0.000469
      0.00000      1.32209      9.38827         0.000000      0.000810      0.000469
      2.10818      0.00000     10.15000         0.000000      0.000000      0.001364
      0.00000      2.62919      5.94358        -0.000000     -0.000000     -0.001135
      2.10818      0.00000      5.07417         0.000000      0.000000      0.001135
 -----------------------------------------------------------------------------------
    total drift:                                0.000000     -0.000000     -0.000000
```

Step 6:

```
point 1
DAV:  35    -0.767151728768E+03   -0.22580E-05   -0.30456E-05 49920   0.400E-02
   1 F= -.76715173E+03 E0= -.76715173E+03  d E =0.000000E+00  mag=     0.4086
  in kB     -12.20591     3.37869  -232.00799     0.00000     0.00000     0.00000
  largest force 207.2 meV/Å
point 2
DAV:  54    -0.767152706136E+03    0.55380E-06   -0.26476E-06 44970   0.133E-02
   1 F= -.76715271E+03 E0= -.76715271E+03  d E =0.000000E+00  mag=    -0.1959
  in kB     -14.72137     1.02254  -235.83164     0.00000     0.00000     0.00000
  largest force 209.5 meV/Å
point 3
DAV:  27    -0.767165731298E+03   -0.45566E-06   -0.16733E-06 42320   0.136E-02
   1 F= -.76716573E+03 E0= -.76716573E+03  d E =0.000000E+00  mag=    -0.1907
  in kB      -8.01536   -10.77395  -245.76101     0.00000     0.00000     0.00000
  largest force 23.6 meV/Å
point 4
DAV:  19    -0.767166190200E+03   -0.74268E-06   -0.79922E-06 59510   0.186E-02
   1 F= -.76716619E+03 E0= -.76716619E+03  d E =0.000000E+00  mag=    -0.1600
  in kB     -10.14801   -10.30079  -244.33468     0.00000     0.00000     0.00000
  largest force 4.2 meV/Å
```

The last point's cell, positions and forces are:

```
  volume of cell :      248.67
      direct lattice vectors                 reciprocal lattice vectors
     4.189271788  0.000000000  0.000000000     0.238704971  0.000000000  0.000000000
     0.000000000  5.230670731  0.000000000     0.000000000  0.191180071  0.000000000
     0.000000000  0.000000000 11.348285700     0.000000000  0.000000000  0.088119036

 POSITION                                       TOTAL-FORCE (eV/Angst)
 -----------------------------------------------------------------------------------
      0.00000      0.00000      0.73531        -0.000000     -0.000000     -0.002461
      2.09464      2.61534     10.61298        -0.000000     -0.000000      0.002461
      0.00000      0.00000      7.29167        -0.000000     -0.000000      0.003221
      2.09464      3.86146      8.06843        -0.000000     -0.003946      0.001296
      2.09464      1.36921      8.06843        -0.000000      0.003946      0.001296
      0.00000      1.24612      3.27986         0.000000     -0.003946     -0.001296
      0.00000      3.98455      3.27986         0.000000      0.003946     -0.001296
      2.09464      2.61534      4.05661         0.000000     -0.000000     -0.003221
      0.00000      2.61534      0.86447        -0.000000     -0.000000     -0.003468
      2.09464      1.29365      1.64774         0.000000     -0.002553      0.000122
      2.09464      3.93702      1.64774        -0.000000      0.002553      0.000122
      0.00000      3.90899      9.70054         0.000000     -0.002553     -0.000122
      0.00000      1.32168      9.70054        -0.000000      0.002553     -0.000122
      2.09464      0.00000     10.48382         0.000000     -0.000000      0.003468
      0.00000      2.61534      6.03212        -0.000000     -0.000000      0.000434
      2.09464      0.00000      5.31616         0.000000     -0.000000     -0.000434
 -----------------------------------------------------------------------------------
    total drift:                                0.000000      0.000000      0.000000
```

Step 7:

```
point 1
DAV:  44    -0.766058624740E+03   -0.53587E-06   -0.38712E-06 45410   0.168E-02
   1 F= -.76605862E+03 E0= -.76605862E+03  d E =0.000000E+00  mag=    -0.9216
  in kB     -13.10803   -10.75023  -257.10504     0.00000     0.00000     0.00000
  largest force 154.6 meV/Å
point 2
DAV:  19    -0.766075422110E+03   -0.48390E-06   -0.48442E-06 53430   0.160E-02
   1 F= -.76607542E+03 E0= -.76607542E+03  d E =0.000000E+00  mag=    -0.8345
  in kB     -10.83289    -7.64013  -250.84578     0.00000     0.00000     0.00000
  largest force 82.7 meV/Å
point 3
DAV:  23    -0.766076945148E+03   -0.13272E-06   -0.11714E-06 41270   0.146E-02
   1 F= -.76607695E+03 E0= -.76607695E+03  d E =0.000000E+00  mag=    -0.7953
  in kB     -10.11885   -10.52738  -247.92232     0.00000     0.00000     0.00000
  largest force 13.5 meV/Å
point 4
DAV:   8    -0.766076991985E+03    0.23322E-06   -0.54550E-06 49580   0.274E-02
   1 F= -.76607699E+03 E0= -.76607699E+03  d E =0.000000E+00  mag=    -0.7881
  in kB      -9.76902   -10.21967  -247.29841     0.00000     0.00000     0.00000
  largest force 3.7 meV/Å
point 5
DAV:   9    -0.766077032674E+03    0.75037E-07   -0.31409E-06 48600   0.160E-02
   1 F= -.76607703E+03 E0= -.76607703E+03  d E =0.000000E+00  mag=    -0.7821
  in kB     -10.65073   -10.51078  -247.50820     0.00000     0.00000     0.00000
  largest force 1.7 meV/Å
```

The last point's cell, positions and forces are:

```
  volume of cell :      253.62
      direct lattice vectors                 reciprocal lattice vectors
     4.163686122  0.000000000  0.000000000     0.240171802  0.000000000  0.000000000
     0.000000000  5.211213485  0.000000000     0.000000000  0.191893885  0.000000000
     0.000000000  0.000000000 11.688734300     0.000000000  0.000000000  0.085552462

 POSITION                                       TOTAL-FORCE (eV/Angst)
 -----------------------------------------------------------------------------------
      0.00000      0.00000      0.72882        -0.000000     -0.000000      0.000780
      2.08184      2.60561     10.95992         0.000000      0.000000     -0.000780
      0.00000      0.00000      7.60548        -0.000000      0.000000     -0.000333
      2.08184      3.84282      8.37238        -0.000000      0.001672      0.000241
      2.08184      1.36839      8.37238        -0.000000     -0.001672      0.000241
      0.00000      1.23721      3.31636         0.000000      0.001672     -0.000241
      0.00000      3.97400      3.31636         0.000000     -0.001672     -0.000241
      2.08184      2.60561      4.08325         0.000000      0.000000      0.000333
      0.00000      2.60561      0.86122        -0.000000      0.000000      0.000054
      2.08184      1.28566      1.67257        -0.000000     -0.000395     -0.000126
      2.08184      3.92555      1.67257         0.000000      0.000395     -0.000126
      0.00000      3.89127     10.01617        -0.000000     -0.000395      0.000126
      0.00000      1.31994     10.01617        -0.000000      0.000395      0.000126
      2.08184      0.00000     10.82752         0.000000     -0.000000     -0.000054
      0.00000      2.60561      6.10951         0.000000     -0.000000     -0.000703
      2.08184      0.00000      5.57922        -0.000000     -0.000000      0.000703
 -----------------------------------------------------------------------------------
    total drift:                                0.000000      0.000000     -0.000000
```

Step 8:

```
point 1
DAV:  40    -0.764811103899E+03    0.15972E-06   -0.78528E-06 45400   0.425E-02
   1 F= -.76481110E+03 E0= -.76481110E+03  d E =0.000000E+00  mag=    -1.2332
  in kB     -71.03479   -50.70451  -304.11715     0.00000     0.00000     0.00000
  largest force 530.2 meV/Å
point 2
DAV:  20    -0.764932396844E+03   -0.39181E-07   -0.38468E-06 44940   0.199E-02
   1 F= -.76493240E+03 E0= -.76493240E+03  d E =0.000000E+00  mag=    -1.0571
  in kB      -7.27097    -7.34588  -261.18261     0.00000     0.00000     0.00000
  largest force 99.9 meV/Å
point 3
DAV:  21    -0.764945725524E+03   -0.71579E-06   -0.71254E-06 55040   0.171E-02
   1 F= -.76494573E+03 E0= -.76494573E+03  d E =0.000000E+00  mag=    -0.9261
  in kB      -5.94991    -5.64455  -253.91449     0.00000     0.00000     0.00000
  largest force 42.6 meV/Å
point 4
DAV:  34    -0.764963029836E+03    0.41998E-06   -0.23698E-06 41800   0.341E-02
   1 F= -.76496303E+03 E0= -.76496303E+03  d E =0.000000E+00  mag=    -0.5664
  in kB      -7.33584    -4.32692  -238.06831     0.00000     0.00000     0.00000
  largest force 60.9 meV/Å
point 5
DAV:  49    -0.764967394139E+03   -0.10501E-06   -0.21091E-06 45660   0.107E-02
   1 F= -.76496739E+03 E0= -.76496739E+03  d E =0.000000E+00  mag=    -0.1996
  in kB      -9.96128    -2.65579  -198.46754     0.00000     0.00000     0.00000
  largest force 129.6 meV/Å
point 6
DAV:  20    -0.764972871796E+03   -0.34332E-06   -0.34448E-06 46390   0.271E-02
   1 F= -.76497287E+03 E0= -.76497287E+03  d E =0.000000E+00  mag=    -0.2167
  in kB     -10.62893   -13.14507  -222.22892     0.00000     0.00000     0.00000
  largest force 19.4 meV/Å
point 7
DAV:  13    -0.764973108909E+03   -0.76689E-08   -0.69511E-06 54180   0.330E-02
   1 F= -.76497311E+03 E0= -.76497311E+03  d E =0.000000E+00  mag=    -0.2275
  in kB      -9.80323   -10.12781  -215.72575     0.00000     0.00000     0.00000
  largest force 5.7 meV/Å
```

The last point's cell, positions and forces are:

```
  volume of cell :      262.11
      direct lattice vectors                 reciprocal lattice vectors
     4.177295723  0.000000000  0.000000000     0.239389324  0.000000000  0.000000000
     0.000000000  5.211701350  0.000000000     0.000000000  0.191875922  0.000000000
     0.000000000  0.000000000 12.039396300     0.000000000  0.000000000  0.083060643

 POSITION                                       TOTAL-FORCE (eV/Angst)
 -----------------------------------------------------------------------------------
      0.00000      0.00000      0.73682         0.000000     -0.000000     -0.000024
      2.08865      2.60585     11.30258        -0.000000     -0.000000      0.000024
      0.00000      0.00000      8.01255        -0.000000     -0.000000      0.003937
      2.08865      3.84464      8.77400        -0.000000      0.005283      0.002122
      2.08865      1.36706      8.77400        -0.000000     -0.005283      0.002122
      0.00000      1.23879      3.26540         0.000000      0.005283     -0.002122
      0.00000      3.97291      3.26540         0.000000     -0.005283     -0.002122
      2.08865      2.60585      4.02685         0.000000     -0.000000     -0.003937
      0.00000      2.60585      0.84772        -0.000000     -0.000000     -0.001613
      2.08865      1.28704      1.65731         0.000000      0.001893      0.003233
      2.08865      3.92466      1.65731         0.000000     -0.001893      0.003233
      0.00000      3.89289     10.38208        -0.000000      0.001893     -0.003233
      0.00000      1.31881     10.38208         0.000000     -0.001893     -0.003233
      2.08865      0.00000     11.19167         0.000000     -0.000000      0.001613
      0.00000      2.60585      5.95873         0.000000     -0.000000     -0.002234
      2.08865      0.00000      6.08067         0.000000     -0.000000      0.002234
 -----------------------------------------------------------------------------------
    total drift:                                0.000000      0.000000      0.000000
```

The table follows the longest of each kind of bond that the unstrained crystal has, which are the contacts within 1.2 times an atom's nearest distance and under 1 Å longer than the sum of the covalent radii. Together, the steps are:

| strain (%) | stress (GPa) | energy (meV/atom) | volume (Å³/atom) | space group | cell's moment (μB) | largest atom's moment (μB) | longest Au–Re (Å) | longest Co–Re (Å) | longest Re–Re (Å) |
| --- | --- | --- | --- | --- | --- | --- | --- | --- | --- |
| 0.00 | -0.047 | 0.00 | 14.186 | Pmmn | 0.00 | 0.00 | 2.828 | 2.733 | 2.960 |
| 3.00 | 11.376 | 15.69 | 14.402 | Pmmn | 0.00 | 0.00 | 2.926 | 2.712 | 3.099 |
| 6.09 | 18.940 | 57.36 | 14.624 | Pmmn | 0.01 | 0.01 | 3.059 | 2.736 | 3.269 |
| 9.27 | 21.375 | 113.42 | 14.825 | Pmmn | 0.01 | 0.01 | 3.251 | 2.760 | 3.475 |
| 12.55 | 21.435 | 172.25 | 15.027 | Pmmn | 0.01 | 0.00 | 3.478 | 2.784 | 3.707 |
| 15.93 | 22.406 | 233.25 | 15.267 | Pmmn | 0.07 | 0.04 | 3.684 | 2.809 | 3.945 |
| 19.41 | 23.343 | 298.44 | 15.542 | Pmmn | 0.16 | 0.11 | 3.890 | 2.833 | 4.201 |
| 22.99 | 23.682 | 366.51 | 15.851 | Pmmn | 0.78 | 0.52 | 4.113 | 2.868 | 4.464 |
| 26.68 | 20.538 | 435.51 | 16.382 | Pmmn | 0.23 | 0.17 | 4.607 | 2.816 | 4.906 |

In the relaxed steps the other five stresses stay within 0.054 GPa of the unstrained cell's. The first step's rise in stress over its strain is 380.8 GPa, where the elastic tensor, calculated separately, gives 439.4 for a very small one. The work of a step is the mean of stress times volume at its two ends, times its logarithmic strain, summed over the components. Up to step 7 that comes to 364.1 meV per atom, against a rise in energy of 366.5.

The highest stress is 23.68 GPa, at step 7, so the peak lies at a strain between 19.4 and 26.7%. If the curve bends downwards, no step rises by more than the one before it, so the peak is at most 2 × 23.343 − 22.406 = 24.28 GPa. The strength is then 23.68 to 24.28 GPa. At step 8 the bond that has stretched most in proportion, which need not be the longest, is Re–Re, from 2.96 Å at rest to 4.91.

### The pull along [0 1 0]

In Cartesian axes the pull is along (0.00, 1.00, 0.00). Each step adds a strain of 3% to the last cell. At step 4 the stress fell when the relaxation started from the guess, so that run is set aside, and from that step on the listings are of runs without one.

Step 1:

```
point 1
DAV:   5    -0.771660885627E+03   -0.87776E-06   -0.19688E-06 37445   0.199E-02
   1 F= -.77166089E+03 E0= -.77166089E+03  d E =0.000000E+00  mag=     0.0334
  in kB      -6.04303  -137.12384    -8.77966     0.00000     0.00000     0.00000
  largest force 53.8 meV/Å
point 2
DAV:  14    -0.771662013470E+03   -0.73777E-06   -0.26740E-06 46440   0.167E-02
   1 F= -.77166201E+03 E0= -.77166201E+03  d E =0.000000E+00  mag=     0.0244
  in kB     -11.07065  -136.85488   -10.77855     0.00000     0.00000     0.00000
  largest force 15.3 meV/Å
point 3
DAV:  10    -0.771662141191E+03   -0.45182E-06   -0.43397E-06 45755   0.257E-02
   1 F= -.77166214E+03 E0= -.77166214E+03  d E =0.000000E+00  mag=     0.0190
  in kB     -12.48743  -138.22140   -12.65468     0.00000     0.00000     0.00000
  largest force 5.3 meV/Å
point 4
DAV:  11    -0.771662068214E+03    0.32294E-06   -0.82446E-07 37065   0.167E-02
   1 F= -.77166207E+03 E0= -.77166207E+03  d E =0.000000E+00  mag=     0.0149
  in kB     -11.28946  -137.27719   -11.24262     0.00000     0.00000     0.00000
  largest force 3.4 meV/Å
```

The last point's cell, positions and forces are:

```
  volume of cell :      230.30
      direct lattice vectors                 reciprocal lattice vectors
     4.346972361  0.000000000  0.000000000     0.230045171  0.000000000  0.000000000
     0.000000000  5.629475100  0.000000000     0.000000000  0.177636455  0.000000000
     0.000000000  0.000000000  9.411239688     0.000000000  0.000000000  0.106255927

 POSITION                                       TOTAL-FORCE (eV/Angst)
 -----------------------------------------------------------------------------------
      0.00000      0.00000      0.80568         0.000000      0.000000     -0.002982
      2.17349      2.81474      8.60556         0.000000      0.000000      0.002982
      0.00000      0.00000      5.59976        -0.000000      0.000000     -0.003379
      2.17349      4.27900      6.37409         0.000000     -0.001195      0.000876
      2.17349      1.35047      6.37409         0.000000      0.001195      0.000876
      0.00000      1.46427      3.03715        -0.000000     -0.001195     -0.000876
      0.00000      4.16521      3.03715        -0.000000      0.001195     -0.000876
      2.17349      2.81474      3.81148        -0.000000      0.000000      0.003379
      0.00000      2.81474      0.76578        -0.000000      0.000000     -0.003382
      2.17349      1.46295      1.49874        -0.000000      0.000528      0.001616
      2.17349      4.16652      1.49874         0.000000     -0.000528      0.001616
      0.00000      4.27769      7.91250        -0.000000      0.000528     -0.001616
      0.00000      1.35179      7.91250         0.000000     -0.000528     -0.001616
      2.17349      0.00000      8.64546         0.000000      0.000000      0.003382
      0.00000      2.81474      5.50757        -0.000000      0.000000     -0.002154
      2.17349      0.00000      3.90367        -0.000000      0.000000      0.002154
 -----------------------------------------------------------------------------------
    total drift:                                0.000000      0.000000      0.000000
```

Step 2:

```
point 1
DAV:   5    -0.770921020965E+03    0.22526E-07   -0.49545E-07 35050   0.126E-02
   1 F= -.77092102E+03 E0= -.77092102E+03  d E =0.000000E+00  mag=     0.0603
  in kB      -5.28632  -224.98891    -8.67089     0.00000     0.00000     0.00000
  largest force 55.9 meV/Å
point 2
DAV:  18    -0.770922792152E+03   -0.24135E-06   -0.45171E-06 47772   0.194E-02
   1 F= -.77092279E+03 E0= -.77092279E+03  d E =0.000000E+00  mag=     0.0682
  in kB     -10.99758  -224.19734   -11.07618     0.00000     0.00000     0.00000
  largest force 10.7 meV/Å
point 3
DAV:   7    -0.770922841922E+03   -0.41116E-06   -0.41324E-06 48438   0.157E-02
   1 F= -.77092284E+03 E0= -.77092284E+03  d E =0.000000E+00  mag=     0.0690
  in kB     -11.58417  -224.21122   -11.30986     0.00000     0.00000     0.00000
  largest force 2.1 meV/Å
```

The last point's cell, positions and forces are:

```
  volume of cell :      233.49
      direct lattice vectors                 reciprocal lattice vectors
     4.324279291  0.000000000  0.000000000     0.231252408  0.000000000  0.000000000
     0.000000000  5.798359400  0.000000000     0.000000000  0.172462576  0.000000000
     0.000000000  0.000000000  9.312301651     0.000000000  0.000000000  0.107384838

 POSITION                                       TOTAL-FORCE (eV/Angst)
 -----------------------------------------------------------------------------------
      0.00000      0.00000      0.82401        -0.000000      0.000000      0.000425
      2.16214      2.89918      8.48829         0.000000     -0.000000     -0.000425
      0.00000      0.00000      5.53112         0.000000     -0.000000     -0.001471
      2.16214      4.43317      6.29423        -0.000000     -0.000938      0.000057
      2.16214      1.36519      6.29423        -0.000000      0.000938      0.000057
      0.00000      1.53399      3.01807        -0.000000     -0.000938     -0.000057
      0.00000      4.26437      3.01807        -0.000000      0.000938     -0.000057
      2.16214      2.89918      3.78118         0.000000      0.000000      0.001471
      0.00000      2.89918      0.74676         0.000000      0.000000     -0.001382
      2.16214      1.53219      1.47159         0.000000     -0.002096     -0.000331
      2.16214      4.26617      1.47159        -0.000000      0.002096     -0.000331
      0.00000      4.43137      7.84071        -0.000000     -0.002096      0.000331
      0.00000      1.36699      7.84071        -0.000000      0.002096      0.000331
      2.16214      0.00000      8.56554         0.000000     -0.000000      0.001382
      0.00000      2.89918      5.48621        -0.000000     -0.000000      0.000454
      2.16214      0.00000      3.82609         0.000000      0.000000     -0.000454
 -----------------------------------------------------------------------------------
    total drift:                                0.000000      0.000000      0.000000
```

Step 3:

```
point 1
DAV:   5    -0.769918166962E+03   -0.81011E-07   -0.97215E-07 35271   0.189E-02
   1 F= -.76991817E+03 E0= -.76991817E+03  d E =0.000000E+00  mag=     0.8534
  in kB       7.00219  -254.92482   -10.05807     0.00000     0.00000     0.00000
  largest force 227.3 meV/Å
point 2
DAV:  18    -0.769931497981E+03    0.33786E-06   -0.64835E-06 47943   0.275E-02
   1 F= -.76993150E+03 E0= -.76993150E+03  d E =0.000000E+00  mag=     0.9437
  in kB     -10.30820  -253.25283    -9.75181     0.00000     0.00000     0.00000
  largest force 58.0 meV/Å
point 3
DAV:  13    -0.769932081571E+03    0.78335E-06   -0.49274E-06 48357   0.237E-02
   1 F= -.76993208E+03 E0= -.76993208E+03  d E =0.000000E+00  mag=     0.9664
  in kB     -11.72187  -252.36444   -10.82108     0.00000     0.00000     0.00000
  largest force 7.4 meV/Å
point 4
DAV:   7    -0.769932083651E+03   -0.18045E-06   -0.32443E-06 46908   0.151E-02
   1 F= -.76993208E+03 E0= -.76993208E+03  d E =0.000000E+00  mag=     0.9649
  in kB     -11.17914  -252.68933   -11.29464     0.00000     0.00000     0.00000
  largest force 2.0 meV/Å
```

The last point's cell, positions and forces are:

```
  volume of cell :      236.17
      direct lattice vectors                 reciprocal lattice vectors
     4.309985351  0.000000000  0.000000000     0.232019350  0.000000000  0.000000000
     0.000000000  5.972310200  0.000000000     0.000000000  0.167439394  0.000000000
     0.000000000  0.000000000  9.175202312     0.000000000  0.000000000  0.108989422

 POSITION                                       TOTAL-FORCE (eV/Angst)
 -----------------------------------------------------------------------------------
      0.00000      0.00000      0.85737        -0.000000      0.000000     -0.001402
      2.15499      2.98616      8.31784         0.000000      0.000000      0.001402
      0.00000      0.00000      5.42553         0.000000      0.000000     -0.001586
      2.15499      4.59593      6.17800         0.000000      0.001914     -0.000709
      2.15499      1.37638      6.17800         0.000000     -0.001914     -0.000709
      0.00000      1.60977      2.99720        -0.000000      0.001914      0.000709
      0.00000      4.36254      2.99720        -0.000000     -0.001914      0.000709
      2.15499      2.98616      3.74967        -0.000000      0.000000      0.001586
      0.00000      2.98616      0.71953        -0.000000      0.000000     -0.000920
      2.15499      1.60098      1.42592         0.000000     -0.000207     -0.001372
      2.15499      4.37133      1.42592        -0.000000      0.000207     -0.001372
      0.00000      4.58714      7.74929         0.000000     -0.000207      0.001372
      0.00000      1.38517      7.74929        -0.000000      0.000207      0.001372
      2.15499      0.00000      8.45567         0.000000      0.000000      0.000920
      0.00000      2.98616      5.45613         0.000000      0.000000      0.000206
      2.15499      0.00000      3.71908        -0.000000      0.000000     -0.000206
 -----------------------------------------------------------------------------------
    total drift:                                0.000000      0.000000      0.000000
```

Step 4:

```
point 1
DAV:  40    -0.768714448418E+03   -0.40542E-06   -0.48902E-06 43550   0.140E-02
   1 F= -.76871445E+03 E0= -.76871445E+03  d E =0.000000E+00  mag=    -1.3368
  in kB     -74.37516  -316.71772   -82.93146     0.00000     0.00000     0.00000
  largest force 272.6 meV/Å
point 2
DAV:  25    -0.768882109136E+03   -0.25264E-06   -0.30901E-06 46450   0.121E-02
   1 F= -.76888211E+03 E0= -.76888211E+03  d E =0.000000E+00  mag=    -1.4467
  in kB      -7.80815  -245.26548    -7.13910     0.00000     0.00000     0.00000
  largest force 80.1 meV/Å
point 3
DAV:  13    -0.768884155157E+03   -0.59209E-06   -0.25219E-06 43410   0.155E-02
   1 F= -.76888416E+03 E0= -.76888416E+03  d E =0.000000E+00  mag=    -1.4860
  in kB     -10.52501  -243.21388   -10.10014     0.00000     0.00000     0.00000
  largest force 11.8 meV/Å
point 4
DAV:   8    -0.768884257150E+03   -0.73618E-07   -0.36275E-06 46450   0.233E-02
   1 F= -.76888426E+03 E0= -.76888426E+03  d E =0.000000E+00  mag=    -1.4931
  in kB     -10.47651  -243.15532   -10.48430     0.00000     0.00000     0.00000
  largest force 9.1 meV/Å
point 5
DAV:  13    -0.768883675741E+03   -0.54139E-06   -0.23509E-06 43220   0.139E-02
   1 F= -.76888368E+03 E0= -.76888368E+03  d E =0.000000E+00  mag=    -1.5189
  in kB     -13.64053  -242.10545   -13.71042     0.00000     0.00000     0.00000
  largest force 37.3 meV/Å
point 6
DAV:  12    -0.768884235627E+03    0.76095E-06   -0.30502E-06 46070   0.147E-02
   1 F= -.76888424E+03 E0= -.76888424E+03  d E =0.000000E+00  mag=    -1.4995
  in kB     -11.11718  -242.98889   -11.35143     0.00000     0.00000     0.00000
  largest force 5.2 meV/Å
```

The last point's cell, positions and forces are:

```
  volume of cell :      237.71
      direct lattice vectors                 reciprocal lattice vectors
     4.282657040  0.000000000  0.000000000     0.233499902  0.000000000  0.000000000
     0.000000000  6.151479500  0.000000000     0.000000000  0.162562518  0.000000000
     0.000000000  0.000000000  9.023189640     0.000000000  0.000000000  0.110825555

 POSITION                                       TOTAL-FORCE (eV/Angst)
 -----------------------------------------------------------------------------------
      0.00000      0.00000      0.89491        -0.000000     -0.000000      0.001550
      2.14133      3.07574      8.12828         0.000000     -0.000000     -0.001550
      0.00000      0.00000      5.31748        -0.000000     -0.000000      0.001885
      2.14133      4.75736      6.04839         0.000000      0.001687      0.002223
      2.14133      1.39412      6.04839         0.000000     -0.001687      0.002223
      0.00000      1.68162      2.97480        -0.000000      0.001687     -0.002223
      0.00000      4.46986      2.97480        -0.000000     -0.001687     -0.002223
      2.14133      3.07574      3.70571         0.000000     -0.000000     -0.001885
      0.00000      3.07574      0.69442         0.000000     -0.000000      0.004822
      2.14133      1.66819      1.36838         0.000000      0.003735      0.000099
      2.14133      4.48329      1.36838         0.000000     -0.003735      0.000099
      0.00000      4.74393      7.65481        -0.000000      0.003735     -0.000099
      0.00000      1.40755      7.65481        -0.000000     -0.003735     -0.000099
      2.14133      0.00000      8.32877        -0.000000      0.000000     -0.004822
      0.00000      3.07574      5.42268        -0.000000      0.000000      0.005155
      2.14133      0.00000      3.60051         0.000000      0.000000     -0.005155
 -----------------------------------------------------------------------------------
    total drift:                                0.000000      0.000000      0.000000
```
